# Charges and bonding: Ca9Ge4Kr5O27, polymorph S3

Calculated with VASP (r²SCAN+rVV10, r²SCAN and HSE06).

The nominal charges in Ca9Ge4Kr5O27 are Ca +2, Ge +4, Kr +4 and O -2.

Charges and bonding of Ca9Ge4Kr5O27 in polymorph S3
Structure: S3 (P1), 45 atoms
Spins: parallel, the lowest order found in this cell; U − J: none
Method: Bader basins of the density in r²SCAN with rVV10, by critic2

Bader charges (e) and basin volumes (Å³), as each element's mean (± is the change with lighter settings and to HSE06, and at least 0.01)
Ca: +1.60 ± 0.02, nominal charge +2, volume 12.7, sites from +1.58 to +1.63
Ge: +2.36 ± 0.03, nominal charge +4, volume 8.4, sites from +2.34 to +2.38
Kr: +0.01 ± 0.01, nominal charge +4, volume 44.0, sites from 0.00 to +0.01
O: -0.88 ± 0.01, nominal charge -2, volume 16.7, sites from -1.41 to +0.08
Nominal charges are assumed with the formula, for every polymorph alike, and need not be this structure's oxidation states

Hirshfeld charges (e), as each element's mean
Ca +0.36, Ge +0.63, Kr +0.11, O -0.23

Least density on the line between neighbours (e/Å³), as a mean, with their mean distance and the ELF there
O–O: 3.13 at 1.28 Å, ELF 0.79
Ge–O: 1.06 at 1.76 Å, ELF 0.41
Ca–O: 0.25 at 2.41 Å, ELF 0.07
Ca–Ca: 0.04 at 3.19 Å, ELF 0.01
Kr–O: 0.03 at 3.43 Å, ELF 0.01
Ca–Kr: 0.03 at 3.59 Å, ELF 0.01
Kr–Kr: 0.03 at 3.91 Å, ELF 0.01

Range of the smooth density's electrostatic energy at the nuclei, among each element's sites (eV; not core levels: no exchange, correlation or one-centre terms)
Ca 1.14, Ge 0.26, Kr 1.05, O 6.35

Moments of 0.1 μB or more, in spheres (radii O 0.55 Å; the spin outside is missed, so projected moments can be larger)
O +0.28, +0.50, +0.58, +0.36, +0.37, +0.54, +0.16, +0.59, +0.56, +0.15, +0.58

Wall time and hardware
r²SCAN+rVV10, self-consistent (for the charges), in VASP at 600 eV, 45 atoms of S3 (P1), 4 k-points, 225 bands: 297 s on 60 CPU cores (AMD EPYC)
r²SCAN+rVV10, self-consistent (for the charges), in VASP at 600 eV, 45 atoms of S3 (P1), 4 k-points, 219 bands: 105 s on 60 CPU cores (AMD EPYC)
r²SCAN+rVV10, ELF of converged orbitals (for the charges), in VASP at 600 eV, 45 atoms of S3 (P1), 4 k-points, 225 bands: 8 s on 60 CPU cores (AMD EPYC)
r²SCAN, self-consistent (for the charges' error bars; the 2 passes that it took to settle the electrons), in VASP at 500 eV, 45 atoms of S3 (P1), 2 k-points, 220 bands: 414 s on 16 CPU cores (Intel(R) Xeon(R) Processor)
HSE06, self-consistent from converged r²SCAN orbitals (for the charges' error bars), in VASP at 500 eV, 45 atoms of S3 (P1), 2 k-points, 192 bands: 859 s on 16 CPU cores (Intel(R) Xeon(R) Processor)
Bader basins in critic2, 45 atoms of S3 (P1), grid 90×120×256: 7.5 s with 16 CPU threads (AMD EPYC)
Hirshfeld charges in critic2, 45 atoms of S3 (P1), grid 90×120×256: 14.1 s with 16 CPU threads (AMD EPYC)
